# More states and competing phases in DFT: K2CrPdO5

DFT here is VASP in r²SCAN+rVV10.

CrPdO2, as DFT relaxed it:
R-3m; a 2.931, b 2.931, c 18.025, α 90.0, β 90.0, γ 120.0
Cr 3b 0.667 0.333 0.833
Pd 3a 0.000 0.000 0.000
O 6c 0.000 0.000 0.889
Cr has 6 O at 1.97 Å; Pd has 2 O at 2.00 Å.

The relaxation of CrPdO2 on the coarser k-mesh, printed by the script:
step  energy/eV  volume/Å³  force/(eV/Å)  pressure/GPa  cycles
   1  -55.99646     45.185        0.0301        -2.072      18
   2        -56     44.693        0.0135         0.033      13

VASP's OSZICAR for CrPdO2, on the final 13×13×6 k-mesh:
       N       E                     dE             d eps       ncg     rms          rms(c)
DAV:   1     0.766204471488E+03    0.76620E+03   -0.27101E+04 59709   0.211E+03
DAV:   2    -0.580564146209E+01   -0.77201E+03   -0.71461E+03 56018   0.966E+02
DAV:   3    -0.799596612984E+02   -0.74154E+02   -0.70468E+02 71096   0.321E+02
DAV:   4    -0.828296049937E+02   -0.28699E+01   -0.28400E+01 68064   0.706E+01
DAV:   5    -0.829804219765E+02   -0.15082E+00   -0.15062E+00 68167   0.140E+01
DAV:   6    -0.829915108774E+02   -0.11089E-01   -0.11085E-01 69333   0.408E+00    0.400E+01
DAV:   7    -0.563659468281E+02    0.26626E+02   -0.17413E+01 60928   0.942E+01    0.199E+01
DAV:   8    -0.557767724680E+02    0.58917E+00   -0.42523E+00 74492   0.370E+01    0.159E+01
DAV:   9    -0.559313217272E+02   -0.15455E+00   -0.24763E-01 70429   0.567E+00    0.140E+01
DAV:  10    -0.559641037721E+02   -0.32782E-01   -0.44445E-01 66152   0.148E+01    0.247E+00
DAV:  11    -0.559869859993E+02   -0.22882E-01   -0.37549E-02 65908   0.417E+00    0.147E+00
DAV:  12    -0.559899303846E+02   -0.29444E-02   -0.58019E-03 72589   0.148E+00    0.444E-01
DAV:  13    -0.559900600089E+02   -0.12962E-03   -0.17423E-03 70746   0.687E-01    0.214E-01
DAV:  14    -0.559898864835E+02    0.17353E-03   -0.32107E-04 67202   0.395E-01    0.732E-02
DAV:  15    -0.559899463893E+02   -0.59906E-04   -0.87154E-05 74006   0.149E-01    0.573E-02
DAV:  16    -0.559899555282E+02   -0.91389E-05   -0.27984E-05 64256   0.762E-02    0.198E-02
DAV:  17    -0.559899567460E+02   -0.12178E-05   -0.54426E-06 52255   0.482E-02    0.144E-02
DAV:  18    -0.559899575598E+02   -0.81382E-06   -0.14628E-06 29373   0.331E-02
   1 F= -.55989958E+02 E0= -.55988138E+02  d E =-.363981E-02  mag=     2.9534

K2CrO4, as DFT relaxed it:
Pnma; a 7.577, b 5.782, c 10.228, α 90.0, β 90.0, γ 90.0
K 4c 0.162 0.750 0.912
K 4c 0.516 0.250 0.804
Cr 4c 0.731 0.750 0.922
O 8d 0.309 0.519 0.650
O 4c 0.702 0.250 0.575
O 4c 0.515 0.750 0.916
K has 9 O at 2.67–3.19 Å; Cr has 4 O at 1.64–1.65 Å.

The relaxation of K2CrO4 on the coarser k-mesh, printed by the script:
step   energy/eV  volume/Å³  force/(eV/Å)  pressure/GPa  cycles
   1  -284.46597    473.901        0.3023        -2.339      12
   2  -284.54894    464.485        0.2957        -1.801      17
   3  -284.64552    448.529        0.0701         -0.17      12
   4  -284.64933    448.115        0.0159        -0.011      13

VASP's OSZICAR for K2CrO4, on the final 4×3×3 k-mesh:
       N       E                     dE             d eps       ncg     rms          rms(c)
DAV:   1    -0.285952289292E+03   -0.28595E+03   -0.59367E+00  6088   0.320E+01    0.967E+00
DAV:   2    -0.288373060756E+03   -0.24208E+01   -0.67119E+00  6424   0.590E+01    0.181E+01
DAV:   3    -0.284628211491E+03    0.37448E+01   -0.26744E+00  6168   0.428E+01    0.144E+00
DAV:   4    -0.284659934725E+03   -0.31723E-01   -0.45587E-01  6856   0.431E+00    0.954E-01
DAV:   5    -0.284658020035E+03    0.19147E-02   -0.27835E-02  6200   0.248E+00    0.475E-01
DAV:   6    -0.284656253518E+03    0.17665E-02   -0.42116E-03  6672   0.114E+00    0.193E-01
DAV:   7    -0.284656356548E+03   -0.10303E-03   -0.67612E-04  6104   0.230E-01    0.175E-01
DAV:   8    -0.284656395140E+03   -0.38592E-04   -0.13729E-04  5248   0.925E-02    0.675E-02
DAV:   9    -0.284656360573E+03    0.34566E-04   -0.17919E-05  3152   0.584E-02    0.592E-02
DAV:  10    -0.284656349276E+03    0.11297E-04   -0.12137E-05  2688   0.489E-02    0.458E-02
DAV:  11    -0.284656341913E+03    0.73630E-05   -0.20205E-05  2920   0.545E-02
   1 F= -.28465634E+03 E0= -.28465634E+03  d E =-.455272E-57

Cr2O3, as DFT relaxed it:
R-3c; a 4.989, b 4.989, c 13.483, α 90.0, β 90.0, γ 120.0
Cr 12c 0.667 0.333 0.183
O 18e 0.968 0.635 0.083
Cr has 6 O at 1.97–2.02 Å.

The relaxation of Cr2O3 on the coarser k-mesh, printed by the script:
step   energy/eV  volume/Å³  force/(eV/Å)  pressure/GPa  cycles
   1  -125.20047     97.731         0.041        -2.183      20
   2  -125.20752     96.862         0.002         0.048      12

VASP's OSZICAR for Cr2O3, on the final 6×6×5 k-mesh:
       N       E                     dE             d eps       ncg     rms          rms(c)
DAV:   1     0.262014587548E+04    0.26201E+04   -0.46085E+04 17496   0.254E+03
DAV:   2     0.313945408420E+03   -0.23062E+04   -0.22123E+04 18536   0.123E+03
DAV:   3    -0.112412799800E+03   -0.42636E+03   -0.38889E+03 26088   0.647E+02
DAV:   4    -0.176293067012E+03   -0.63880E+02   -0.58366E+02 27296   0.270E+02
DAV:   5    -0.183429876087E+03   -0.71368E+01   -0.67294E+01 27408   0.871E+01
DAV:   6    -0.184314806088E+03   -0.88493E+00   -0.83574E+00 27376   0.275E+01    0.397E+01
DAV:   7    -0.126595457269E+03    0.57719E+02   -0.48602E+01 23544   0.126E+02    0.211E+01
DAV:   8    -0.124658448828E+03    0.19370E+01   -0.32860E+01 26400   0.821E+01    0.165E+01
DAV:   9    -0.124946204895E+03   -0.28776E+00   -0.22139E+00 26336   0.337E+01    0.139E+01
DAV:  10    -0.124740714133E+03    0.20549E+00   -0.32015E+00 27744   0.235E+01    0.843E+00
DAV:  11    -0.125186713774E+03   -0.44600E+00   -0.60009E-01 27104   0.147E+01    0.193E+00
DAV:  12    -0.125204193590E+03   -0.17480E-01   -0.23682E-01 28160   0.803E+00    0.713E-01
DAV:  13    -0.125205159213E+03   -0.96562E-03   -0.14523E-02 26944   0.229E+00    0.452E-01
DAV:  14    -0.125206910829E+03   -0.17516E-02   -0.21842E-03 28136   0.756E-01    0.130E-01
DAV:  15    -0.125207086951E+03   -0.17612E-03   -0.14168E-04 27360   0.201E-01    0.573E-02
DAV:  16    -0.125207090290E+03   -0.33389E-05   -0.12176E-04 25688   0.265E-01    0.486E-02
DAV:  17    -0.125207101801E+03   -0.11511E-04   -0.12706E-05 16496   0.653E-02    0.246E-02
DAV:  18    -0.125207115348E+03   -0.13547E-04   -0.15694E-05 15328   0.545E-02    0.748E-03
DAV:  19    -0.125207118954E+03   -0.36058E-05   -0.43313E-06 10872   0.344E-02    0.616E-03
DAV:  20    -0.125207115881E+03    0.30729E-05   -0.73071E-07  9680   0.230E-02    0.474E-03
DAV:  21    -0.125207114523E+03    0.13582E-05   -0.90314E-07  9680   0.215E-02
   1 F= -.12520711E+03 E0= -.12520711E+03  d E =-.150468E-13  mag=    12.0000
